# A shear to the peak of the stress for S4: Sn2B2OF8

Its self-consistent runs. A gap that is reported also takes in k-points off these meshes
| Program | Functional | Cutoff (eV) | Cell | Å³/atom | k-points | Energy (eV) | Band edges on its mesh (eV) | Pressure (GPa) | Largest force (eV/Å) |
| --- | --- | --- | --- | --- | --- | --- | --- | --- | --- |
| Our DFT code | r2scan+rvv10 | 500 | Sn4B4O2F16 | 12.649 | 26 | −38878.84151 | 3.8571 8.5441 | −0.058 | 0.0021 |
| Our DFT code | r2scan+rvv10 | 500 | Sn4B4O2F16 | 12.775 | 26 | −38878.83655 | 3.7267 8.4251 | −0.236 | 0.0012 |
| Our DFT code | r2scan+rvv10 | 500 | Sn4B4O2F16 | 12.775 | 26 | −38878.83489 | 3.7176 8.4121 | −0.345 | 0.0008 |
| Our DFT code | r2scan+rvv10 | 500 | Sn4B4O2F16 | 12.775 | 26 | −38878.83433 | 3.7064 8.4212 | −0.347 | 0.0019 |
| Our DFT code | r2scan+rvv10 | 500 | Sn4B4O2F16 | 12.649 | 26 | −38878.83950 | 3.8554 8.5400 | −0.059 | 0.0012 |
| Our DFT code | r2scan+rvv10 | 500 | Sn4B4O2F16 | 12.649 | 26 | −38878.84008 | 3.8578 8.5662 | 0.025 | 0.0016 |
| Our DFT code | r2scan+rvv10 | 500 | Sn4B4O2F16 | 12.620 | 26 | −38878.84188 | 3.8889 8.5755 | 0.005 | 0.0010 |
| Our DFT code | r2scan+rvv10 | 500 | Sn4B4O2F16 | 12.623 | 26 | −38878.84188 | 3.8854 8.5728 | −0.002 | 0.0011 |
| Our DFT code | r2scan+rvv10 | 500 | Sn4B4O2F16 | 12.547 | 26 | −38878.82175 | 3.9838 8.6458 | 0.069 | 0.0017 |
| Our DFT code | r2scan+rvv10 | 500 | Sn4B4O2F16 | 12.564 | 26 | −38878.82263 | 3.9565 8.6210 | −0.020 | 0.0009 |
| Our DFT code | r2scan+rvv10 | 500 | Sn4B4O2F16 | 12.558 | 26 | −38878.82268 | 3.9648 8.6269 | −0.005 | 0.0009 |
| Our DFT code | r2scan+rvv10 | 500 | Sn4B4O2F16 | 12.556 | 26 | −38878.82267 | 3.9672 8.6292 | 0.005 | 0.0016 |
| Our DFT code | r2scan+rvv10 | 500 | Sn4B4O2F16 | 12.557 | 26 | −38878.82268 | 3.9659 8.6278 | −0.004 | 0.0017 |
| Our DFT code | r2scan+rvv10 | 500 | Sn4B4O2F16 | 12.556 | 26 | −38878.82268 | 3.9667 8.6286 | 0.002 | 0.0013 |
| Our DFT code | r2scan+rvv10 | 500 | Sn4B4O2F16 | 12.466 | 26 | −38878.76323 | 4.0706 8.7179 | 0.089 | 0.0017 |
| Our DFT code | r2scan+rvv10 | 500 | Sn4B4O2F16 | 12.481 | 26 | −38878.76371 | 4.0537 8.7021 | 0.062 | 0.0017 |
| Our DFT code | r2scan+rvv10 | 500 | Sn4B4O2F16 | 12.496 | 26 | −38878.76397 | 4.0370 8.6870 | 0.036 | 0.0012 |
| Our DFT code | r2scan+rvv10 | 500 | Sn4B4O2F16 | 12.511 | 26 | −38878.76410 | 4.0197 8.6731 | 0.011 | 0.0022 |
| Our DFT code | r2scan+rvv10 | 500 | Sn4B4O2F16 | 12.524 | 26 | −38878.76415 | 4.0037 8.6631 | −0.006 | 0.0012 |
| Our DFT code | r2scan+rvv10 | 500 | Sn4B4O2F16 | 12.521 | 26 | −38878.76412 | 4.0066 8.6656 | −0.001 | 0.0019 |
| Our DFT code | r2scan+rvv10 | 500 | Sn4B4O2F16 | 12.486 | 26 | −38878.67653 | 4.0344 8.7186 | 0.180 | 0.0016 |
| Our DFT code | r2scan+rvv10 | 500 | Sn4B4O2F16 | 12.586 | 26 | −38878.68529 | 3.9293 8.6580 | 0.081 | 0.0018 |
| Our DFT code | r2scan+rvv10 | 500 | Sn4B4O2F16 | 12.654 | 26 | −38878.68820 | 3.8592 8.6144 | 0.006 | 0.0018 |
| Our DFT code | r2scan+rvv10 | 500 | Sn4B4O2F16 | 12.658 | 26 | −38878.68840 | 3.8554 8.6117 | 0.002 | 0.0016 |
| Our DFT code | r2scan+rvv10 | 500 | Sn4B4O2F16 | 12.796 | 26 | −38878.57343 | 3.6971 8.5160 | −0.039 | 0.0021 |
| Our DFT code | r2scan+rvv10 | 500 | Sn4B4O2F16 | 12.752 | 26 | −38878.57139 | 3.7354 8.5435 | 0.008 | 0.0023 |
| Our DFT code | r2scan+rvv10 | 500 | Sn4B4O2F16 | 12.759 | 26 | −38878.57150 | 3.7266 8.5389 | −0.001 | 0.0010 |
| Our DFT code | r2scan+rvv10 | 500 | Sn4B4O2F16 | 12.861 | 26 | −38878.41191 | 3.6007 8.4409 | 0.072 | 0.0009 |
| Our DFT code | r2scan+rvv10 | 500 | Sn4B4O2F16 | 12.911 | 26 | −38878.41581 | 3.5453 8.3964 | 0.003 | 0.0020 |
| Our DFT code | r2scan+rvv10 | 500 | Sn4B4O2F16 | 12.934 | 26 | −38878.41677 | 3.5217 8.3809 | −0.001 | 0.0008 |
| Our DFT code | r2scan+rvv10 | 500 | Sn4B4O2F16 | 13.110 | 26 | −38878.22375 | 3.3338 8.2058 | 0.076 | 0.0020 |
| Our DFT code | r2scan+rvv10 | 500 | Sn4B4O2F16 | 13.184 | 26 | −38878.22761 | 3.2578 8.1418 | 0.006 | 0.0015 |
| Our DFT code | r2scan+rvv10 | 500 | Sn4B4O2F16 | 13.211 | 26 | −38878.22923 | 3.2334 8.1200 | −0.000 | 0.0010 |
| Our DFT code | r2scan+rvv10 | 500 | Sn4B4O2F16 | 13.491 | 26 | −38878.02597 | 2.9772 7.8445 | 0.045 | 0.0012 |
| Our DFT code | r2scan+rvv10 | 500 | Sn4B4O2F16 | 13.596 | 26 | −38878.04254 | 2.8876 7.7693 | −0.020 | 0.0024 |
| Our DFT code | r2scan+rvv10 | 500 | Sn4B4O2F16 | 13.726 | 26 | −38878.06454 | 2.7825 7.6894 | −0.051 | 0.0014 |
| Our DFT code | r2scan+rvv10 | 500 | Sn4B4O2F16 | 13.854 | 26 | −38878.08755 | 2.6752 7.6168 | −0.079 | 0.0010 |
| Our DFT code | r2scan+rvv10 | 500 | Sn4B4O2F16 | 13.983 | 26 | −38878.11158 | 2.5661 7.5509 | −0.109 | 0.0022 |
| Our DFT code | r2scan+rvv10 | 500 | Sn4B4O2F16 | 14.111 | 26 | −38878.13564 | 2.4804 7.4894 | −0.145 | 0.0019 |
| Our DFT code | r2scan+rvv10 | 500 | Sn4B4O2F16 | 14.239 | 26 | −38878.15805 | 2.3865 7.4126 | −0.182 | 0.0016 |
| Our DFT code | r2scan+rvv10 | 500 | Sn4B4O2F16 | 14.366 | 26 | −38878.17705 | 2.2855 7.3297 | −0.214 | 0.0023 |
| Our DFT code | r2scan+rvv10 | 500 | Sn4B4O2F16 | 14.485 | 26 | −38878.19086 | 2.1876 7.2604 | −0.226 | 0.0021 |
| Our DFT code | r2scan+rvv10 | 500 | Sn4B4O2F16 | 14.490 | 26 | −38878.19235 | 2.1845 7.2593 | −0.216 | 0.0015 |
| Our DFT code | r2scan+rvv10 | 500 | Sn4B4O2F16 | 14.472 | 26 | −38878.20113 | 2.2017 7.2861 | −0.127 | 0.0009 |
| Our DFT code | r2scan+rvv10 | 500 | Sn4B4O2F16 | 14.422 | 26 | −38878.21389 | 2.2425 7.3425 | −0.008 | 0.0020 |
| Our DFT code | r2scan+rvv10 | 500 | Sn4B4O2F16 | 14.320 | 26 | −38878.23538 | 2.3153 7.4454 | 0.136 | 0.0015 |
